# A pull to the peak of the stress for F1-1: Ba12Mg7Be2As6Cl24

Its self-consistent runs, the preliminary ones and those for corrections included. Energies and band edges depend on the cutoff and k-points, and different programs and functionals share no zero. A gap that is reported also takes in k-points off these meshes
| Program | Functional | Cutoff (eV) | Cell | Å³/atom | k-points | Energy (eV) | Band edges on its mesh (eV) | Pressure (GPa) | Largest force (eV/Å) |
| --- | --- | --- | --- | --- | --- | --- | --- | --- | --- |
| Our DFT code | r2scan+rvv10 | 500 | Ba12Mg7Be2As6Cl24 | 28.422 | 6 | −140497.12495 | 5.6303 7.7082 | 0.000 | 0.0018 |
| Our DFT code | r2scan+rvv10 | 500 | Ba12Mg7Be2As6Cl24 | 28.422 | 18 | −140497.12853 | 5.6301 7.7079 | 0.001 | 0.0043 |
| Our DFT code | r2scan+rvv10 | 500 | Ba12Mg7Be2As6Cl24 | 28.546 | 7 | −140497.11184 | 5.6163 7.7367 | −0.093 | 0.0009 |
| Our DFT code | r2scan+rvv10 | 500 | Ba12Mg7Be2As6Cl24 | 28.832 | 7 | −140497.09092 | 5.5444 7.6499 | −0.380 | 0.0005 |
| Our DFT code | r2scan+rvv10 | 500 | Ba12Mg7Be2As6Cl24 | 28.832 | 7 | −140497.08766 | 5.4971 7.6744 | −0.421 | 0.0012 |
| Our DFT code | r2scan+rvv10 | 500 | Ba12Mg7Be2As6Cl24 | 28.545 | 7 | −140497.09934 | 5.6054 7.7503 | −0.069 | 0.0008 |
| Our DFT code | r2scan+rvv10 | 500 | Ba12Mg7Be2As6Cl24 | 28.545 | 7 | −140497.09928 | 5.6299 7.7376 | −0.070 | 0.0019 |
| Our DFT code | r2scan+rvv10 | 500 | Ba12Mg7Be2As6Cl24 | 28.545 | 7 | −140497.10261 | 5.6127 7.7457 | −0.086 | 0.0010 |
| Our DFT code | r2scan+rvv10 | 500 | Ba12Mg7Be2As6Cl24 | 28.569 | 7 | −140497.11213 | 5.6062 7.7317 | −0.119 | 0.0010 |
| Our DFT code | r2scan+rvv10 | 500 | Ba12Mg7Be2As6Cl24 | 28.994 | 7 | −140496.88385 | 5.5486 7.6678 | −0.400 | 0.0015 |
| Our DFT code | r2scan+rvv10 | 500 | Ba12Mg7Be2As6Cl24 | 29.036 | 7 | −140496.88433 | 5.5364 7.6575 | −0.437 | 0.0018 |
| Our DFT code | r2scan+rvv10 | 500 | Ba12Mg7Be2As6Cl24 | 29.628 | 7 | −140496.23314 | 5.5199 7.5835 | −0.687 | 0.0007 |
| Our DFT code | r2scan+rvv10 | 500 | Ba12Mg7Be2As6Cl24 | 29.733 | 7 | −140496.23903 | 5.4880 7.5556 | −0.751 | 0.0020 |
| Our DFT code | r2scan+rvv10 | 500 | Ba12Mg7Be2As6Cl24 | 30.400 | 7 | −140495.34521 | 5.4803 7.4679 | −0.806 | 0.0017 |
| Our DFT code | r2scan+rvv10 | 500 | Ba12Mg7Be2As6Cl24 | 30.562 | 7 | −140495.37332 | 5.4362 7.4267 | −0.823 | 0.0006 |
| Our DFT code | r2scan+rvv10 | 500 | Ba12Mg7Be2As6Cl24 | 30.631 | 7 | −140495.38146 | 5.4270 7.4143 | −0.821 | 0.0009 |
| Our DFT code | r2scan+rvv10 | 500 | Ba12Mg7Be2As6Cl24 | 30.629 | 7 | −140495.38233 | 5.4292 7.4133 | −0.821 | 0.0017 |
| Our DFT code | r2scan+rvv10 | 500 | Ba12Mg7Be2As6Cl24 | 31.485 | 7 | −140494.57859 | 5.3377 7.2025 | −0.853 | 0.0019 |
| Our DFT code | r2scan+rvv10 | 500 | Ba12Mg7Be2As6Cl24 | 31.489 | 7 | −140494.59845 | 5.3192 7.2137 | −0.775 | 0.0018 |
| Our DFT code | r2scan+rvv10 | 500 | Ba12Mg7Be2As6Cl24 | 31.481 | 7 | −140494.60569 | 5.3183 7.2197 | −0.754 | 0.0018 |
| Our DFT code | r2scan+rvv10 | 500 | Ba12Mg7Be2As6Cl24 | 31.457 | 7 | −140494.60600 | 5.3287 7.2259 | −0.738 | 0.0005 |
| Our DFT code | r2scan+rvv10 | 500 | Ba12Mg7Be2As6Cl24 | 30.186 | 7 | −140495.81565 | 5.4397 7.4774 | −0.853 | 0.0013 |
| Our DFT code | r2scan+rvv10 | 500 | Ba12Mg7Be2As6Cl24 | 30.153 | 7 | −140495.81621 | 5.4526 7.4887 | −0.846 | 0.0018 |
| Our DFT code | r2scan+rvv10 | 500 | Ba12Mg7Be2As6Cl24 | 31.050 | 7 | −140494.97807 | 5.4115 7.3708 | −0.699 | 0.0010 |
| Our DFT code | r2scan+rvv10 | 500 | Ba12Mg7Be2As6Cl24 | 31.104 | 7 | −140494.98001 | 5.3976 7.3606 | −0.762 | 0.0018 |
| Our DFT code | r2scan+rvv10 | 500 | Ba12Mg7Be2As6Cl24 | 29.944 | 7 | −140496.03286 | 5.4681 7.5204 | −0.814 | 0.0010 |
| Our DFT code | r2scan+rvv10 | 500 | Ba12Mg7Be2As6Cl24 | 30.392 | 7 | −140495.59659 | 5.4387 7.4484 | −0.846 | 0.0019 |
